# Searches of neighbouring compositions: Rb3Er2Cl3O12

DFT here is VASP in r²SCAN+rVV10. “The potential” is a learned interatomic potential.

The lowest states of the two searches for Rb4Er2Cl4O15, in the potential:
group  atoms  Å³/atom  meV/atom
P1        50    21.06       0.0
P1        50    21.37       3.4
P1        50    21.33       3.7
P1        50    21.56       4.2
P1        50    21.72       4.8
P1        25    22.70       5.8
P1        50    21.14       6.7
P1        50    21.55       7.1
P1        25    23.01       8.4
P1        25    21.68      10.0
P1        50    20.79      11.1
P1        50    20.82      11.7

The lowest of them:
P1; a 6.396, b 12.437, c 14.140, α 102.2, β 97.9, γ 102.6
Rb 0.492 0.217 0.261
Rb 0.765 0.757 0.345
Rb 0.116 0.460 0.307
Rb 0.158 0.501 0.715
Rb 0.988 0.974 0.652
Rb 0.538 0.216 0.651
Rb 0.791 0.725 0.908
Rb 0.979 0.126 0.928
Er 0.944 0.993 0.134
Er 0.921 0.097 0.433
Er 0.318 0.957 0.391
Er 0.374 0.926 0.949
Cl 0.628 0.488 0.303
Cl 0.965 0.214 0.153
Cl 0.612 0.974 0.257
Cl 0.276 0.738 0.381
Cl 0.663 0.493 0.736
Cl 0.041 0.230 0.629
Cl 0.470 0.099 0.852
Cl 0.287 0.698 0.913
O 0.338 0.570 0.118
O 0.812 0.436 0.517
O 0.699 0.943 0.007
O 0.646 0.361 0.494
O 0.049 0.917 0.259
O 0.450 0.666 0.142
O 0.233 0.033 0.061
O 0.444 0.297 0.068
O 0.951 0.266 0.382
O 0.100 0.988 0.481
O 0.966 0.689 0.109
O 0.620 0.351 0.061
O 0.906 0.616 0.150
O 0.114 0.045 0.300
O 0.156 0.261 0.412
O 0.524 0.838 0.660
O 0.939 0.452 0.950
O 0.643 0.011 0.495
O 0.880 0.357 0.896
O 0.171 0.860 0.785
O 0.525 0.779 0.717
O 0.588 0.113 0.463
O 0.346 0.517 0.523
O 0.330 0.348 0.868
O 0.166 0.907 0.059
O 0.942 0.723 0.558
O 0.506 0.595 0.535
O 0.067 0.670 0.582
O 0.036 0.905 0.836
O 0.392 0.446 0.917
Rb has 3 to 7 O at 2.64–3.72 Å (uncounted ones from 3.49); Er has 5 or 6 O at 2.06–2.43 Å; O–O contacts of 1.20–1.53 Å.

The lowest states of the two searches for Rb2Er2Cl2O9, in the potential:
group  atoms  Å³/atom  meV/atom
P1        30    18.96       0.0
P1        30    19.62      14.4
P1        60    19.40      16.2
P1        60    19.53      16.9
P1        60    19.65      18.9
P1        60    19.56      19.4
P1        15    17.56      50.5
P1        15    17.25      52.1
P1        15    17.93      53.0
P1        30    17.80      54.5
P1        30    17.83      55.1
P1        60    17.76      55.5

The lowest of them:
P1; a 5.560, b 5.573, c 18.583, α 93.6, β 90.3, γ 98.0
Rb 0.050 0.417 0.348
Rb 0.661 0.467 0.833
Rb 0.587 0.889 0.344
Rb 0.121 0.709 0.601
Er 0.420 0.234 0.138
Er 0.910 0.699 0.133
Er 0.897 0.171 0.022
Er 0.423 0.715 0.023
Cl 0.157 0.418 0.915
Cl 0.125 0.954 0.249
Cl 0.086 0.923 0.442
Cl 0.620 0.671 0.677
O 0.307 0.920 0.816
O 0.164 0.955 0.072
O 0.665 0.961 0.100
O 0.658 0.447 0.062
O 0.558 0.429 0.430
O 0.580 0.091 0.554
O 0.072 0.298 0.726
O 0.826 0.389 0.214
O 0.403 0.484 0.245
O 0.748 0.829 0.952
O 0.573 0.017 0.951
O 0.549 0.645 0.209
O 0.544 0.539 0.488
O 0.778 0.172 0.579
O 0.186 0.206 0.680
O 0.658 0.243 0.247
O 0.120 0.827 0.787
O 0.163 0.457 0.089
Rb has 4 to 8 O at 2.74–3.47 Å (uncounted ones from 3.34); Er has 6 or 8 O at 2.20–2.67 Å; O–O contacts of 1.21–1.53 Å.

The lowest states of the two searches for Rb4Er3Cl5O19, in the potential:
group  atoms  Å³/atom  meV/atom
P1        62    21.43       0.0
P1        62    21.41       0.3
P1        62    21.83       0.4
P1        62    22.33       1.1
P1        62    22.35       1.2
P1        62    20.99       2.0
P1        62    20.25       4.4
P1        62    21.51       4.9
P1        62    20.06       5.1
P1        62    21.51       5.2
P1        62    19.97       5.2
P1        62    21.78       5.7

The lowest of them:
P1; a 5.983, b 8.555, c 27.347, α 96.4, β 90.6, γ 107.0
Rb 0.575 0.237 0.303
Rb 0.147 0.342 0.702
Rb 0.428 0.017 0.665
Rb 0.835 0.974 0.786
Rb 0.957 0.231 0.172
Rb 0.822 0.832 0.299
Rb 0.168 0.536 0.368
Rb 0.567 0.227 0.567
Er 0.502 0.045 0.444
Er 0.627 0.665 0.604
Er 0.686 0.547 0.474
Er 0.136 0.313 0.487
Er 0.860 0.937 0.526
Er 0.269 0.734 0.519
Cl 0.921 0.163 0.387
Cl 0.467 0.990 0.199
Cl 0.692 0.442 0.665
Cl 0.359 0.712 0.719
Cl 0.393 0.144 0.779
Cl 0.992 0.504 0.256
Cl 0.893 0.911 0.673
Cl 0.341 0.912 0.353
Cl 0.683 0.570 0.376
Cl 0.076 0.215 0.589
O 0.766 0.594 0.794
O 0.517 0.579 0.202
O 0.780 0.078 0.059
O 0.313 0.174 0.092
O 0.037 0.519 0.469
O 0.458 0.292 0.456
O 0.414 0.520 0.536
O 0.899 0.701 0.547
O 0.215 0.962 0.494
O 0.552 0.867 0.575
O 0.799 0.139 0.493
O 0.583 0.788 0.472
O 0.490 0.108 0.954
O 0.961 0.959 0.937
O 0.025 0.286 0.866
O 0.238 0.805 0.862
O 0.763 0.452 0.079
O 0.938 0.763 0.157
O 0.177 0.341 0.998
O 0.268 0.570 0.101
O 0.342 0.665 0.659
O 0.890 0.506 0.793
O 0.282 0.071 0.057
O 0.091 0.720 0.008
O 0.717 0.027 0.233
O 0.722 0.945 0.034
O 0.484 0.437 0.185
O 0.633 0.580 0.940
O 0.244 0.725 0.979
O 0.759 0.550 0.908
O 0.970 0.864 0.128
O 0.658 0.446 0.040
O 0.994 0.328 0.977
O 0.423 0.692 0.095
O 0.834 0.936 0.901
O 0.485 0.179 0.919
O 0.188 0.410 0.874
O 0.388 0.762 0.840
Rb has 1 to 4 O at 2.63–3.34 Å (uncounted ones from 3.24); Er has 3 to 6 O at 2.12–2.38 Å; Cl has 0 or 1 O at 1.66–1.68 Å; O–O contacts of 1.20–1.21 Å.

The lowest states of the two searches for Rb5Er3Cl4O17, in the potential:
group  atoms  Å³/atom  meV/atom
P1        58    21.37       0.0
P1        58    21.11       0.4
P1        58    21.37       0.5
P1        58    21.59       1.2
P1        58    21.57       1.3
P1        58    21.18       1.3
P1        58    18.98      47.8
P1        58    19.45      65.2
P1        58    19.84      67.1
P1        58    19.48      67.7
P1        58    19.98      68.8
P1        58    19.73      70.3

The lowest of them:
P1; a 5.955, b 10.545, c 20.131, α 79.0, β 87.3, γ 90.0
Rb 0.177 0.140 0.847
Rb 0.789 0.530 0.193
Rb 0.170 0.658 0.856
Rb 0.615 0.383 0.866
Rb 0.496 0.932 0.216
Rb 0.441 0.759 0.643
Rb 0.045 0.218 0.192
Rb 0.690 0.894 0.858
Rb 0.007 0.964 0.462
Rb 0.822 0.027 0.657
Er 0.723 0.819 0.031
Er 0.256 0.639 0.033
Er 0.254 0.999 0.025
Er 0.215 0.323 0.020
Er 0.753 0.140 0.022
Er 0.755 0.503 0.020
Cl 0.955 0.774 0.601
Cl 0.558 0.284 0.122
Cl 0.066 0.787 0.127
Cl 0.227 0.927 0.760
Cl 0.970 0.962 0.295
Cl 0.680 0.658 0.787
Cl 0.503 0.017 0.523
Cl 0.703 0.180 0.778
O 0.272 0.524 0.252
O 0.322 0.344 0.431
O 0.952 0.543 0.377
O 0.609 0.469 0.661
O 0.767 0.328 0.509
O 0.145 0.500 0.720
O 0.915 0.256 0.531
O 0.777 0.428 0.638
O 0.160 0.431 0.775
O 0.448 0.423 0.397
O 0.345 0.620 0.268
O 0.833 0.599 0.334
O 0.579 0.628 0.083
O 0.898 0.341 0.972
O 0.923 0.995 0.976
O 0.056 0.461 0.082
O 0.418 0.179 0.973
O 0.437 0.798 0.367
O 0.433 0.129 0.353
O 0.753 0.704 0.463
O 0.375 0.222 0.632
O 0.232 0.491 0.564
O 0.892 0.305 0.323
O 0.128 0.531 0.515
O 0.216 0.241 0.668
O 0.873 0.241 0.379
O 0.440 0.196 0.297
O 0.285 0.745 0.404
O 0.623 0.636 0.502
O 0.067 0.138 0.076
O 0.406 0.832 0.983
O 0.415 0.501 0.977
O 0.568 0.972 0.080
O 0.931 0.681 0.979
Rb has 2 to 5 O at 2.63–3.73 Å (uncounted ones from 3.16); Er has 5 O at 2.15–2.31 Å; O–O contacts of 1.20–1.21 Å.

The lowest states of the two searches for Rb4Er3Cl3O14, in the potential:
group  atoms  Å³/atom  meV/atom
P1        24    18.56       0.0
P1        48    20.07       5.3
P1        24    18.50       6.3
P1        48    20.21       6.7
P1        48    20.28       7.1
P1        48    19.20       7.8
P1        48    19.47       9.9
P1        48    20.21      10.0
P1        48    19.90      10.3
P1        48    19.08      10.4
P1        48    19.33      11.1
P1        48    18.68      11.9

The lowest of them:
P1; a 6.454, b 8.199, c 8.883, α 108.6, β 91.2, γ 90.9
Rb 0.219 0.533 0.483
Rb 0.764 0.734 0.863
Rb 0.664 0.208 0.642
Rb 0.723 0.802 0.282
Er 0.725 0.301 0.180
Er 0.189 0.492 0.018
Er 0.303 0.010 0.052
Cl 0.972 0.124 0.906
Cl 0.046 0.158 0.310
Cl 0.711 0.520 0.500
O 0.351 0.837 0.788
O 0.105 0.436 0.749
O 0.119 0.770 0.043
O 0.534 0.106 0.259
O 0.424 0.438 0.192
O 0.967 0.511 0.207
O 0.643 0.020 0.106
O 0.839 0.496 0.057
O 0.420 0.288 0.039
O 0.435 0.992 0.802
O 0.344 0.750 0.086
O 0.312 0.425 0.757
O 0.289 0.919 0.470
O 0.118 0.911 0.520
Rb has 5 to 8 O at 2.73–3.34 Å (uncounted ones from 3.37); Er has 6 to 8 O at 2.20–2.43 Å; O–O contacts of 1.21–1.52 Å.

The lowest states of the two searches for Rb3Er3Cl4O16, in the potential:
group  atoms  Å³/atom  meV/atom
P1        52    17.44       0.0
P1        52    17.34       3.2
P1        52    17.49       3.9
P1        52    17.31       6.1
P1        52    17.34       6.6
P1        52    18.09       7.2
P1        26    17.49      11.0
P1        26    17.17      12.5
P1        26    17.19      13.8
P1        52    17.23      13.9
P1        26    17.01      16.4
P1        52    17.19      17.0

The lowest of them:
P1; a 6.788, b 11.693, c 12.458, α 113.2, β 93.1, γ 90.8
Rb 0.343 0.424 0.231
Rb 0.356 0.869 0.262
Rb 0.371 0.811 0.626
Rb 0.910 0.594 0.752
Rb 0.914 0.167 0.771
Rb 0.879 0.204 0.379
Er 0.382 0.140 0.570
Er 0.396 0.434 0.549
Er 0.452 0.417 0.833
Er 0.866 0.902 0.469
Er 0.886 0.564 0.424
Er 0.873 0.512 0.068
Cl 0.589 0.703 0.385
Cl 0.082 0.327 0.641
Cl 0.402 0.613 0.778
Cl 0.400 0.135 0.864
Cl 0.790 0.366 0.186
Cl 0.506 0.597 0.081
Cl 0.852 0.837 0.146
Cl 0.881 0.811 0.641
O 0.504 0.107 0.097
O 0.962 0.718 0.095
O 0.628 0.876 0.887
O 0.311 0.842 0.013
O 0.237 0.043 0.834
O 0.943 0.108 0.008
O 0.624 0.032 0.461
O 0.666 0.544 0.548
O 0.708 0.363 0.917
O 0.127 0.017 0.574
O 0.131 0.437 0.427
O 0.153 0.457 0.951
O 0.631 0.019 0.579
O 0.767 0.467 0.880
O 0.637 0.433 0.432
O 0.119 0.020 0.453
O 0.128 0.373 0.997
O 0.142 0.553 0.541
O 0.115 0.699 0.308
O 0.791 0.849 0.262
O 0.068 0.739 0.429
O 0.510 0.330 0.653
O 0.358 0.208 0.785
O 0.369 0.222 0.427
O 0.788 0.845 0.911
O 0.581 0.070 0.826
O 0.309 0.169 0.314
O 0.012 0.579 0.253
O 0.994 0.939 0.165
O 0.203 0.861 0.942
O 0.084 0.140 0.077
O 0.610 0.060 0.148
Rb has 4 to 9 O at 2.75–3.53 Å (uncounted ones from 3.41); Er has 5 to 7 O at 2.12–2.51 Å; Cl has 0 or 3 O at 1.45–1.56 Å; O–O contacts of 1.20–1.53 Å.
